# Phonons of S2 in DFT: Cr2SnCl10

Calculated with VASP (r²SCAN+rVV10) and phonopy.

## The displacements

| Run | Atom | Displacement (Å) | Energy above the undisplaced cell (meV) | Restoring force over displacement (eV/Å²) | Electronic steps |
| --- | --- | --- | --- | --- | --- |
| 1 | Cl 1 | 0.0000 0.0200 0.0000 | 1.73 | 8.123 | 29 |
| 2 | Cl 1 | −0.0048 0.0000 0.0194 | 1.00 | 4.652 | 31 |
| 3 | Cl 1 | 0.0184 −0.0078 −0.0000 | 1.19 | 5.895 | 31 |
| 4 | Cl 2 | 0.0000 0.0200 0.0000 | 1.76 | 8.245 | 30 |
| 5 | Cl 2 | −0.0048 0.0000 0.0194 | 1.07 | 4.725 | 31 |
| 6 | Cl 2 | 0.0184 −0.0078 −0.0000 | 1.40 | 6.006 | 31 |
| 7 | Cl 3 | 0.0000 0.0200 0.0000 | 1.73 | 8.124 | 29 |
| 8 | Cl 3 | −0.0048 0.0000 0.0194 | 1.07 | 4.674 | 29 |
| 9 | Cl 3 | 0.0184 −0.0078 −0.0000 | 1.35 | 5.907 | 29 |
| 10 | Cl 4 | 0.0000 0.0200 0.0000 | 1.74 | 8.221 | 30 |
| 11 | Cl 4 | −0.0048 0.0000 0.0194 | 1.01 | 4.635 | 30 |
| 12 | Cl 4 | 0.0184 −0.0078 −0.0000 | 1.22 | 5.983 | 29 |
| 13 | Cl 5 | 0.0000 0.0200 0.0000 | 1.92 | 9.570 | 29 |
| 14 | Cl 5 | −0.0048 0.0000 0.0194 | 1.19 | 5.436 | 28 |
| 15 | Cl 5 | 0.0184 −0.0078 −0.0000 | 0.76 | 3.153 | 31 |
| 16 | Cl 6 | 0.0000 0.0200 0.0000 | 0.30 | 1.165 | 30 |
| 17 | Cl 6 | −0.0048 0.0000 0.0194 | 2.71 | 12.736 | 31 |
| 18 | Cl 6 | 0.0184 −0.0078 −0.0000 | 0.94 | 3.938 | 31 |
| 19 | Cl 7 | 0.0000 0.0200 0.0000 | 2.06 | 9.088 | 31 |
| 20 | Cl 7 | −0.0048 0.0000 0.0194 | 1.20 | 5.410 | 31 |
| 21 | Cl 7 | 0.0184 −0.0078 −0.0000 | 0.34 | 1.445 | 31 |
| 22 | Cl 8 | 0.0000 0.0200 0.0000 | 0.27 | 1.037 | 31 |
| 23 | Cl 8 | −0.0048 0.0000 0.0194 | 0.30 | 0.957 | 31 |
| 24 | Cl 8 | 0.0184 −0.0078 −0.0000 | 2.83 | 13.177 | 31 |
| 25 | Cl 10 | 0.0000 0.0200 0.0000 | 0.37 | 1.041 | 30 |
| 26 | Cl 10 | −0.0048 0.0000 0.0194 | 0.29 | 0.953 | 30 |
| 27 | Cl 10 | 0.0184 −0.0078 −0.0000 | 2.41 | 11.300 | 31 |
| 28 | Cl 11 | 0.0000 0.0200 0.0000 | 2.30 | 10.432 | 29 |
| 29 | Cl 11 | −0.0048 0.0000 0.0194 | 0.70 | 2.796 | 28 |
| 30 | Cl 11 | 0.0184 −0.0078 −0.0000 | 0.27 | 1.025 | 29 |
| 31 | Cl 12 | 0.0000 0.0200 0.0000 | 0.36 | 1.190 | 28 |
| 32 | Cl 12 | −0.0048 0.0000 0.0194 | 2.73 | 12.717 | 28 |
| 33 | Cl 12 | 0.0184 −0.0078 −0.0000 | 1.25 | 5.775 | 31 |
| 34 | Cl 13 | 0.0000 0.0200 0.0000 | 1.38 | 5.671 | 30 |
| 35 | Cl 13 | −0.0048 0.0000 0.0194 | 1.62 | 7.249 | 31 |
| 36 | Cl 13 | 0.0184 −0.0078 −0.0000 | 1.77 | 9.276 | 31 |
| 37 | Cl 14 | 0.0000 0.0200 0.0000 | 1.35 | 5.505 | 31 |
| 38 | Cl 14 | −0.0048 0.0000 0.0194 | 1.54 | 7.298 | 31 |
| 39 | Cl 14 | 0.0184 −0.0078 −0.0000 | 1.32 | 5.537 | 31 |
| 40 | Cl 15 | 0.0000 0.0200 0.0000 | 1.15 | 5.857 | 31 |
| 41 | Cl 15 | −0.0048 0.0000 0.0194 | 1.55 | 7.527 | 29 |
| 42 | Cl 15 | 0.0184 −0.0078 −0.0000 | 2.08 | 8.930 | 30 |
| 43 | Cl 16 | 0.0000 0.0200 0.0000 | 1.11 | 5.659 | 30 |
| 44 | Cl 16 | −0.0048 0.0000 0.0194 | 1.53 | 7.013 | 31 |
| 45 | Cl 16 | 0.0184 −0.0078 −0.0000 | 1.14 | 5.738 | 31 |
| 46 | Cl 17 | 0.0000 0.0200 0.0000 | 1.34 | 5.586 | 29 |
| 47 | Cl 17 | −0.0048 0.0000 0.0194 | 1.60 | 7.223 | 30 |
| 48 | Cl 17 | 0.0184 −0.0078 −0.0000 | 1.72 | 9.188 | 29 |
| 49 | Cl 18 | 0.0000 0.0200 0.0000 | 1.35 | 5.442 | 31 |
| 50 | Cl 18 | −0.0048 0.0000 0.0194 | 1.56 | 7.334 | 29 |
| 51 | Cl 18 | 0.0184 −0.0078 −0.0000 | 1.34 | 5.842 | 29 |
| 52 | Cl 19 | 0.0000 0.0200 0.0000 | 1.13 | 5.703 | 31 |
| 53 | Cl 19 | −0.0048 0.0000 0.0194 | 1.55 | 7.465 | 29 |
| 54 | Cl 19 | 0.0184 −0.0078 −0.0000 | 2.09 | 8.788 | 31 |
| 55 | Cl 20 | 0.0000 0.0200 0.0000 | 1.09 | 5.606 | 31 |
| 56 | Cl 20 | −0.0048 0.0000 0.0194 | 1.54 | 7.163 | 28 |
| 57 | Cl 20 | 0.0184 −0.0078 −0.0000 | 1.19 | 5.845 | 29 |
| 58 | Cl 25 | 0.0000 0.0200 0.0000 | 2.20 | 11.079 | 30 |
| 59 | Cl 25 | −0.0048 0.0000 0.0194 | 0.62 | 2.851 | 31 |
| 60 | Cl 25 | 0.0184 −0.0078 −0.0000 | 0.38 | 1.108 | 31 |
| 61 | Cr 41 | 0.0000 0.0200 0.0000 | 3.01 | 14.615 | 30 |
| 62 | Cr 41 | −0.0048 0.0000 0.0194 | 2.99 | 14.604 | 31 |
| 63 | Cr 41 | 0.0184 −0.0078 −0.0000 | 2.94 | 13.924 | 31 |
| 64 | Cr 42 | 0.0184 −0.0078 −0.0000 | 2.95 | 13.969 | 31 |
| 65 | Cr 42 | −0.0048 0.0000 0.0194 | 2.95 | 14.339 | 31 |
| 66 | Cr 43 | 0.0000 0.0200 0.0000 | 3.01 | 14.696 | 30 |
| 67 | Cr 43 | −0.0048 0.0000 0.0194 | 2.99 | 14.593 | 29 |
| 68 | Cr 43 | 0.0184 −0.0078 −0.0000 | 2.92 | 13.815 | 31 |
| 69 | Cr 44 | 0.0184 −0.0078 −0.0000 | 2.89 | 13.983 | 31 |
| 70 | Cr 44 | −0.0048 0.0000 0.0194 | 2.95 | 14.342 | 31 |
| 71 | Cr 46 | 0.0184 −0.0078 −0.0000 | 2.97 | 14.095 | 28 |
| 72 | Cr 46 | −0.0048 0.0000 0.0194 | 3.00 | 14.611 | 29 |
| 73 | Cr 48 | 0.0184 −0.0078 −0.0000 | 2.93 | 14.129 | 31 |
| 74 | Cr 48 | −0.0048 0.0000 0.0194 | 3.00 | 14.613 | 28 |
| 75 | Sn 49 | 0.0000 0.0200 0.0000 | 4.15 | 19.969 | 32 |
| 76 | Sn 49 | −0.0048 0.0000 0.0194 | 4.20 | 20.341 | 31 |
| 77 | Sn 49 | 0.0184 −0.0078 −0.0000 | 4.04 | 19.969 | 31 |
| 78 | Sn 50 | 0.0000 0.0200 0.0000 | 3.93 | 19.495 | 32 |
| 79 | Sn 50 | −0.0048 0.0000 0.0194 | 4.18 | 20.322 | 31 |
| 80 | Sn 50 | 0.0184 −0.0078 −0.0000 | 4.21 | 20.555 | 47 |
| 81 | Cl 1 | 0.0000 −0.0200 0.0000 | 1.73 | 8.126 | 31 |
| 82 | Cl 1 | 0.0048 0.0000 −0.0194 | 1.06 | 4.690 | 32 |
| 83 | Cl 1 | −0.0184 0.0078 0.0000 | 1.36 | 5.825 | 32 |
| 84 | Cl 2 | 0.0000 −0.0200 0.0000 | 1.75 | 8.279 | 31 |
| 85 | Cl 2 | 0.0048 0.0000 −0.0194 | 1.01 | 4.606 | 29 |
| 86 | Cl 2 | −0.0184 0.0078 0.0000 | 1.22 | 6.113 | 31 |
| 87 | Cl 3 | 0.0000 −0.0200 0.0000 | 1.73 | 8.156 | 31 |
| 88 | Cl 3 | 0.0048 0.0000 −0.0194 | 0.99 | 4.601 | 29 |
| 89 | Cl 3 | −0.0184 0.0078 0.0000 | 1.20 | 5.956 | 30 |
| 90 | Cl 4 | 0.0000 −0.0200 0.0000 | 1.75 | 8.233 | 32 |
| 91 | Cl 4 | 0.0048 0.0000 −0.0194 | 1.07 | 4.723 | 31 |
| 92 | Cl 4 | −0.0184 0.0078 0.0000 | 1.39 | 6.046 | 29 |
| 93 | Cl 5 | 0.0000 −0.0200 0.0000 | 2.02 | 9.061 | 29 |
| 94 | Cl 5 | 0.0048 0.0000 −0.0194 | 1.21 | 5.539 | 31 |
| 95 | Cl 5 | −0.0184 0.0078 0.0000 | 0.70 | 3.106 | 31 |
| 96 | Cl 6 | 0.0000 −0.0200 0.0000 | 0.38 | 1.176 | 31 |
| 97 | Cl 6 | 0.0048 0.0000 −0.0194 | 2.80 | 13.827 | 31 |
| 98 | Cl 6 | −0.0184 0.0078 0.0000 | 0.85 | 3.914 | 31 |
| 99 | Cl 7 | 0.0000 −0.0200 0.0000 | 1.89 | 9.577 | 31 |
| 100 | Cl 7 | 0.0048 0.0000 −0.0194 | 1.18 | 5.481 | 31 |
| 101 | Cl 7 | −0.0184 0.0078 0.0000 | 0.46 | 1.532 | 27 |
| 102 | Cl 8 | 0.0000 −0.0200 0.0000 | 0.35 | 1.016 | 29 |
| 103 | Cl 8 | 0.0048 0.0000 −0.0194 | 0.28 | 0.899 | 31 |
| 104 | Cl 8 | −0.0184 0.0078 0.0000 | 2.87 | 14.263 | 31 |
| 105 | Cl 10 | 0.0000 −0.0200 0.0000 | 0.27 | 1.055 | 31 |
| 106 | Cl 10 | 0.0048 0.0000 −0.0194 | 0.29 | 0.897 | 31 |
| 107 | Cl 10 | −0.0184 0.0078 0.0000 | 2.46 | 12.034 | 31 |
| 108 | Cl 11 | 0.0000 −0.0200 0.0000 | 2.21 | 11.113 | 31 |
| 109 | Cl 11 | 0.0048 0.0000 −0.0194 | 0.63 | 2.830 | 31 |
| 110 | Cl 11 | −0.0184 0.0078 0.0000 | 0.37 | 1.199 | 29 |
| 111 | Cl 12 | 0.0000 −0.0200 0.0000 | 0.30 | 1.087 | 31 |
| 112 | Cl 12 | 0.0048 0.0000 −0.0194 | 2.79 | 13.844 | 31 |
| 113 | Cl 12 | −0.0184 0.0078 0.0000 | 1.24 | 5.631 | 31 |
| 114 | Cl 13 | 0.0000 −0.0200 0.0000 | 1.14 | 5.853 | 32 |
| 115 | Cl 13 | 0.0048 0.0000 −0.0194 | 1.55 | 7.512 | 29 |
| 116 | Cl 13 | −0.0184 0.0078 0.0000 | 2.09 | 8.896 | 31 |
| 117 | Cl 14 | 0.0000 −0.0200 0.0000 | 1.10 | 5.625 | 31 |
| 118 | Cl 14 | 0.0048 0.0000 −0.0194 | 1.53 | 7.007 | 29 |
| 119 | Cl 14 | −0.0184 0.0078 0.0000 | 1.15 | 5.760 | 31 |
| 120 | Cl 15 | 0.0000 −0.0200 0.0000 | 1.37 | 5.760 | 29 |
| 121 | Cl 15 | 0.0048 0.0000 −0.0194 | 1.62 | 7.244 | 31 |
| 122 | Cl 15 | −0.0184 0.0078 0.0000 | 1.77 | 9.327 | 31 |
| 123 | Cl 16 | 0.0000 −0.0200 0.0000 | 1.33 | 5.516 | 29 |
| 124 | Cl 16 | 0.0048 0.0000 −0.0194 | 1.53 | 7.286 | 31 |
| 125 | Cl 16 | −0.0184 0.0078 0.0000 | 1.34 | 5.630 | 30 |
| 126 | Cl 17 | 0.0000 −0.0200 0.0000 | 1.13 | 5.746 | 32 |
| 127 | Cl 17 | 0.0048 0.0000 −0.0194 | 1.55 | 7.480 | 29 |
| 128 | Cl 17 | −0.0184 0.0078 0.0000 | 2.09 | 8.782 | 31 |
| 129 | Cl 18 | 0.0000 −0.0200 0.0000 | 1.06 | 5.559 | 31 |
| 130 | Cl 18 | 0.0048 0.0000 −0.0194 | 1.55 | 7.135 | 30 |
| 131 | Cl 18 | −0.0184 0.0078 0.0000 | 1.20 | 5.798 | 26 |
| 132 | Cl 19 | 0.0000 −0.0200 0.0000 | 1.31 | 5.560 | 27 |
| 133 | Cl 19 | 0.0048 0.0000 −0.0194 | 1.59 | 7.197 | 31 |
| 134 | Cl 19 | −0.0184 0.0078 0.0000 | 1.72 | 9.133 | 32 |
| 135 | Cl 20 | 0.0000 −0.0200 0.0000 | 1.33 | 5.470 | 29 |
| 136 | Cl 20 | 0.0048 0.0000 −0.0194 | 1.56 | 7.372 | 31 |
| 137 | Cl 20 | −0.0184 0.0078 0.0000 | 1.35 | 5.913 | 28 |
| 138 | Cl 25 | 0.0000 −0.0200 0.0000 | 2.30 | 10.402 | 32 |
| 139 | Cl 25 | 0.0048 0.0000 −0.0194 | 0.71 | 2.850 | 27 |
| 140 | Cl 25 | −0.0184 0.0078 0.0000 | 0.27 | 1.062 | 31 |
| 141 | Cr 41 | 0.0000 −0.0200 0.0000 | 3.06 | 14.866 | 32 |
| 142 | Cr 41 | 0.0048 0.0000 −0.0194 | 3.01 | 14.649 | 31 |
| 143 | Cr 41 | −0.0184 0.0078 0.0000 | 2.93 | 14.297 | 29 |
| 144 | Cr 42 | −0.0184 0.0078 0.0000 | 2.86 | 13.870 | 31 |
| 145 | Cr 43 | 0.0000 −0.0200 0.0000 | 3.07 | 14.801 | 26 |
| 146 | Cr 43 | 0.0048 0.0000 −0.0194 | 3.01 | 14.659 | 32 |
| 147 | Cr 43 | −0.0184 0.0078 0.0000 | 2.89 | 14.149 | 31 |
| 148 | Cr 44 | −0.0184 0.0078 0.0000 | 2.96 | 14.007 | 31 |
| 149 | Cr 46 | −0.0184 0.0078 0.0000 | 2.91 | 14.119 | 31 |
| 150 | Cr 48 | −0.0184 0.0078 0.0000 | 2.92 | 13.976 | 32 |
| 151 | Sn 49 | 0.0000 −0.0200 0.0000 | 3.95 | 19.527 | 31 |
| 152 | Sn 49 | 0.0048 0.0000 −0.0194 | 3.95 | 19.309 | 31 |
| 153 | Sn 49 | −0.0184 0.0078 0.0000 | 4.07 | 19.541 | 31 |
| 154 | Sn 50 | 0.0000 −0.0200 0.0000 | 4.14 | 19.882 | 31 |
| 155 | Sn 50 | 0.0048 0.0000 −0.0194 | 3.96 | 19.263 | 31 |
| 156 | Sn 50 | −0.0184 0.0078 0.0000 | 4.01 | 19.529 | 31 |
| 157 | Cr 42 | 0.0048 0.0000 −0.0194 | 2.95 | 14.382 | 28 |
| 158 | Cr 44 | 0.0048 0.0000 −0.0194 | 2.94 | 14.327 | 31 |
| 159 | Cr 46 | 0.0048 0.0000 −0.0194 | 3.00 | 14.610 | 30 |
| 160 | Cr 48 | 0.0048 0.0000 −0.0194 | 3.01 | 14.673 | 31 |

## The run that the report quotes

```
DAV:  26    -0.531781556673E+03    0.23807E-04   -0.11793E-05  9768   0.439E-02    0.305E-02
DAV:  27    -0.531781561264E+03   -0.45914E-05   -0.18120E-04 14392   0.348E-02    0.135E-02
DAV:  28    -0.531781563528E+03   -0.22633E-05   -0.31642E-05 14768   0.372E-02    0.117E-02
DAV:  29    -0.531781561569E+03    0.19588E-05   -0.87671E-07  6288   0.120E-02    0.116E-02
DAV:  30    -0.531781557816E+03    0.37527E-05   -0.11626E-06  6224   0.140E-02    0.704E-03
DAV:  31    -0.531781558810E+03   -0.99416E-06   -0.17939E-05 11536   0.134E-02    0.725E-03
DAV:  32    -0.531781559389E+03   -0.57925E-06   -0.99429E-07  5912   0.137E-02
   1 F= -.53178156E+03 E0= -.53178156E+03  d E =-.117790E-45  mag=    24.0000
```

```
  FREE ENERGIE OF THE ION-ELECTRON SYSTEM (eV)
  ---------------------------------------------------
  free  energy   TOTEN  =      -531.78155939 eV

  energy  without entropy=     -531.78155939  energy(sigma->0) =     -531.78155939
 POSITION                                       TOTAL-FORCE (eV/Angst)
 -----------------------------------------------------------------------------------
      8.21379      5.30134     10.39010         0.003631      0.000949      0.001685
      0.38555      5.28249      4.05428        -0.004579     -0.000792     -0.002273
     -0.31010      0.14999      6.93669        -0.003042      0.000467     -0.001446
     10.35638      0.16884      1.71492         0.003816      0.000084      0.001195
      5.29343      1.58175      7.78488        -0.000736     -0.002101      0.000999
      2.97117      8.16269      7.05470         0.021317      0.021956     -0.034524
      6.71078     -1.23967      2.00317         0.002361     -0.000376      0.001026
      7.85379      1.83049      0.00453        -0.000872      0.002304      0.000006
      2.61237      3.88725      9.54490         0.000080     -0.005507      0.000468
      6.43446     -1.49045      5.78099         0.025252      0.012507      0.007504
      5.76429      5.32395      7.42681         0.000720     -0.009420     -0.001142
      4.38736      2.41956      1.27237        -0.001634     -0.000202      0.000914
     10.43131      3.50898      1.56610         0.005444     -0.005278     -0.001058
      0.35473      8.59973      4.24117        -0.006049     -0.005386     -0.000277
      0.31143      1.94302      4.20379        -0.004300      0.004690      0.000987
     10.38766     -3.14849      1.52831         0.006979      0.005730      0.000922
      8.28747     -1.63230     10.20136         0.007218     -0.005316      0.000190
     -0.36224      3.47187      7.11636        -0.005117     -0.006333     -0.001655
     -0.38325      7.08372      7.12541        -0.006964      0.004975      0.000035
      8.26634      1.97948     10.21042         0.005454      0.006289      0.001883
      9.63325      5.27690      4.61138         0.003269      0.000100      0.001560
     -1.03323      5.29576      9.83315        -0.003698     -0.000308     -0.001056
      1.10936      0.17443      1.15797        -0.001949      0.000408     -0.000473
      8.93760      0.15557      7.49379         0.003645      0.000217      0.000944
      2.14618      0.14275      9.88959        -0.000324      0.004928      0.002189
      1.46936      6.95739     11.54353         0.003029      0.002891     -0.001329
      4.02973      6.70866      3.76319         0.017913      0.165060      0.113366
      6.35198      3.03578      4.49337         0.002356     -0.001187     -0.000274
      3.55886      0.19704      4.12126        -0.067021      0.196151     -0.101796
      7.17697      5.26967      1.65848         0.002326      0.003559     -0.002913
      4.93579     -2.70736     10.27569         0.001463      0.000063      0.001216
      2.88869      3.63646      5.76707         0.001314     -0.006544      0.000055
      8.96842      3.47282      7.30690         0.006625     -0.005399      0.001046
     -1.10816      8.63589      9.98196        -0.005399     -0.006216      0.000894
     -1.06451      1.97842     10.01975        -0.006170      0.005226     -0.001130
      9.01172     -3.18388      7.34428         0.004823      0.006227     -0.001659
      9.68539     -1.65503      4.43170         0.005996     -0.006587      0.002064
      1.03568      3.49461      1.34671        -0.006941     -0.004495      0.000080
      1.05681      7.10639      1.33764        -0.006094      0.007461     -0.001689
      9.70640      1.95681      4.42265         0.006887      0.005605      0.000436
     -0.69685      6.99895      2.88827         0.000648     -0.000038     -0.001268
     -1.41924      8.69499      5.77866        -0.001943      0.001323     -0.000391
     -2.11587      3.57908      8.66701        -0.001730      0.002747      0.000424
      0.00000      1.88310      0.00000         0.000233     -0.000724     -0.000293
     10.02000      1.87204      8.65980         0.001031     -0.003118     -0.000684
      0.00000      8.71776      0.00000        -0.000124      0.001504      0.000405
     11.43902     -1.54785      2.88105        -0.001318      0.003054     -0.001295
     -1.41924      1.86040      5.77866        -0.003841     -0.005000      0.000392
      4.23747     -1.71278      5.17395         0.001097     -0.403036      0.012006
      2.81940      2.07029     10.95000         0.001137      0.004041     -0.004943
      6.50376      7.19721      0.59807        -0.006636     -0.002985      0.005352
      5.08568      3.39413      6.37412         0.000419      0.015830      0.003323
 -----------------------------------------------------------------------------------
    total drift:                               -0.007772     -0.016912     -0.003284
```

## Frequencies at the wave vectors that the supercell holds, in THz

Further known sources of error: the phonons' missing dipole–dipole term.
